# Excerpts of the magnetic runs: MnAg2B12O21 (part 3 of 3)

These runs are our DFT code's, and start from VASP's structure. Unless another functional is named they are based on r²SCAN, with a Hubbard U where the polymorph has one.

The nominal charges in MnAg2B12O21 are Mn +2, Ag +2, B +3 and O -2.

Mean energy of the shell's filled levels (eV), polymorph S5, and the U at which r²SCAN+U meets HSE06: U in + (HSE06 − at U in) / (at U in + 1 − at U in)
element  measured from                      HSE06  at U in  at U in + 1  U (eV)
Ag       the mean of the filled O p levels  3.393  0.157    -0.325       0.65

Our DFT code, linear response in r²SCAN+U, polymorph S5, in the lowest state of the search below, with U in = Ag 0.65 eV, Mn 6.06 eV, cell repeated 1×1×1
Crystal: 36 atoms, lattice volume = 396.676 Å³
Mn (atom 33 and its equivalents): n₀ = 4.8568, χ₀ = -0.2827 eV⁻¹, χ = -0.1015 eV⁻¹, U = 6.095 eV
Ag (atom 34 and its equivalents): n₀ = 9.9289, χ₀ = -0.0509 eV⁻¹, χ = -0.0364 eV⁻¹, U = 6.767 eV
Ag (atom 35 and its equivalents): n₀ = 9.9479, χ₀ = -0.0215 eV⁻¹, χ = -0.0181 eV⁻¹, U = 8.015 eV

U by element, polymorph S5. The U used comes from the state before the last search, as the mean over that element's sites, and the last column is how far it moves when recalculated in that search's lowest state
element  U used (eV)  from              change (eV)
Ag       0.65         matched to HSE06  6.74
Mn       6.06         linear response   0.03
Ag's change is to a value by linear response, so it mixes two definitions of U

Occupation-matrix control in r²SCAN+U, polymorph S5, Mn with 5 electrons: 5 of 5 starts converged, and the lowest 5 end within 1 meV an ion of each other
above lowest (eV an ion)  gap (eV)  moments (μB)
0.0000                    0.78      Mn +2.97 Ag -0.04,-0.01

Occupation-matrix control in r²SCAN+U, polymorph S5, Ag with 10 electrons: 1 of 1 starts converged (the shell has 1 high-spin filling), and the lowest 1 are listed
start                                     above lowest (eV an ion)  gap (eV)  moments (μB)
↑ z2 xz yz x2-y2 xy, ↓ z2 xz yz x2-y2 xy  0.0000                    0.78      Mn +2.97 Ag -0.04,-0.01

U-ramping in r²SCAN+U, polymorph S5
share of U  E (eV)        gap (eV)
0           -32957.64422  1.356
0.1         -32957.24091  1.305
0.2         -32956.84402  1.254
0.4         -32956.07089  1.148
0.6         -32955.32808  1.031
0.8         -32954.62003  0.906
1           -32953.95226  0.782

The routes to the ground state at that U, polymorph S5. Each is named for its start, which the run is free to leave. The fillings tried have the nominal charge's count of electrons, or one within an electron of it. Where none of them beat the state that the search began with, an element's lowest filling is that state's
route                          E (eV)        gap (eV)  moments (μB)
lowest of all                  -32953.95226  0.78      Mn +2.97 Ag -0.04,-0.01
each element's lowest filling  -32953.95225  0.778     Mn +2.97 Ag -0.04,-0.01
Our code's search              -32953.95226  0.78      Mn +2.97 Ag -0.04,-0.01
U-ramping                      -32953.95226  0.782     Mn +2.97 Ag -0.04,-0.01

Our DFT code, high-frequency dielectric tensor by linear response in HSE06, polymorph S5, and the hybrid's share of exact exchange
  2.946   -0.000    0.227
 -0.000    2.935    0.257
  0.227    0.257    3.408
3 / trace = 3 / 9.289 = 0.323
Our DFT code warned that the k-mesh looks too coarse for this response.


Starting structure, polymorph S7, as r²SCAN+rVV10 relaxed it
atoms  volume (Å³ an atom)
36     9.856

Our DFT code, linear response in r²SCAN+U, polymorph S7, in a first state, with U in = Ag 4.0 eV, Mn 4.0 eV, cell repeated 2×1×1
Crystal: 72 atoms, lattice volume = 709.649 Å³
Mn (atom 33 and its equivalents): n₀ = 4.9373, χ₀ = -0.2981 eV⁻¹, χ = -0.1056 eV⁻¹, U = 6.112 eV
Ag (atom 34 and its equivalents): n₀ = 9.9714, χ₀ = -0.0052 eV⁻¹, χ = -0.0049 eV⁻¹, U = 11.534 eV
Ag (atom 35 and its equivalents): n₀ = 9.9761, χ₀ = -0.0040 eV⁻¹, χ = -0.0038 eV⁻¹, U = 13.499 eV

Mean energy of the shell's filled levels (eV), polymorph S7, and the U at which r²SCAN+U meets HSE06: U in + (HSE06 − at U in) / (at U in + 1 − at U in)
element  measured from                      HSE06  at U in  at U in + 1  U (eV)
Ag       the mean of the filled O p levels  3.457  1.825    1.344        0.61

Our DFT code, linear response in r²SCAN+U, polymorph S7, in the lowest state of the search below, with U in = Ag 0.61 eV, Mn 6.11 eV, cell repeated 2×1×1
Crystal: 72 atoms, lattice volume = 709.649 Å³
Mn (atom 33 and its equivalents): n₀ = 4.9211, χ₀ = -0.2444 eV⁻¹, χ = -0.0960 eV⁻¹, U = 6.323 eV
Ag (atom 34 and its equivalents): n₀ = 9.9564, χ₀ = -0.0198 eV⁻¹, χ = -0.0169 eV⁻¹, U = 8.514 eV
Ag (atom 35 and its equivalents): n₀ = 9.9648, χ₀ = -0.0139 eV⁻¹, χ = -0.0123 eV⁻¹, U = 9.158 eV

U by element, polymorph S7. The U used comes from the state before the last search, as the mean over that element's sites, and the last column is how far it moves when recalculated in that search's lowest state
element  U used (eV)  from              change (eV)
Ag       0.61         matched to HSE06  no usable value
Mn       6.11         linear response   0.21

Occupation-matrix control in r²SCAN+U, polymorph S7, Mn with 5 electrons: 5 of 5 starts converged (the shell has 1 high-spin filling), and the lowest 5 are listed
start                        above lowest (eV an ion)  gap (eV)  moments (μB)
↑ z2 xz yz x2-y2 xy, ↓ none  0.0000                    0.68      O |m| 0.00 to 0.19 Mn +3.12 Ag -0.01,-0.01
↑ z2 xz yz xy, ↓ xz          0.0000                    0.68      O |m| 0.00 to 0.19 Mn +3.12 Ag -0.01,-0.01
↑ z2 xz yz xy, ↓ xy          0.0000                    0.68      O |m| 0.00 to 0.19 Mn +3.12 Ag -0.01,-0.01
↑ xz yz xy, ↓ xz xy          0.0000                    0.68      O |m| 0.00 to 0.19 Mn +3.12 Ag -0.01,-0.01
↑ xz yz xy, ↓ xz yz          1.5273                    1.02      O |m| 0.00 to 0.16 Mn +1.21 Ag -0.00,-0.00

Occupation-matrix control in r²SCAN+U, polymorph S7, Ag with 10 electrons: 1 of 1 starts converged (the shell has 1 high-spin filling), and the lowest 1 are listed
start                                     above lowest (eV an ion)  gap (eV)  moments (μB)
↑ z2 xz yz x2-y2 xy, ↓ z2 xz yz x2-y2 xy  0.0000                    0.68      O |m| 0.00 to 0.19 Mn +3.12 Ag -0.01,-0.01

U-ramping in r²SCAN+U, polymorph S7
share of U  E (eV)        gap (eV)
0           -32957.27551  1.253
0.1         -32956.88234  1.205
0.2         -32956.49693  1.151
0.4         -32955.7523   1.032
0.6         -32955.04843  0.905
0.8         -32954.3922   0.783
1           -32953.78794  0.679

The routes to the ground state at that U, polymorph S7. Each is named for its start, which the run is free to leave. The fillings tried have the nominal charge's count of electrons, or one within an electron of it. Where none of them beat the state that the search began with, an element's lowest filling is that state's
route                          E (eV)        gap (eV)  moments (μB)
lowest of all                  -32953.78794  0.678     O |m| 0.00 to 0.19 Mn +3.12 Ag -0.01,-0.01
each element's lowest filling  -32953.78794  0.679     O |m| 0.00 to 0.19 Mn +3.12 Ag -0.01,-0.01
Our code's search              -32953.78794  0.678     O |m| 0.00 to 0.19 Mn +3.12 Ag -0.01,-0.01
U-ramping                      -32953.78794  0.679     O |m| 0.00 to 0.19 Mn +3.12 Ag -0.01,-0.01

The state that goes on, after relaxation of the cell and atoms in r²SCAN+U+D4, polymorph S7
state      atoms  volume (Å³ an atom)  space group  E (eV)        gap (eV)  moments (μB)
filling 1  36     10.21                P1           -32956.62089  0.065     O |m| 0.00 to 0.29 Mn +3.66 Ag -0.08,-0.06

The primitive cell to which the supercells and wavevectors below refer, and its spins, polymorph S7
a =   4.7313  -0.0204   0.0072  (Å; length 4.731)
b =   0.0396   9.4508  -0.0615  (Å; length 9.451)
c =   0.2129   4.6000   8.1902  (Å; length 9.396)
element  fractional position   moment (μB)
Mn       0.0120 0.0115 0.0003  +3.66

Collinear spin orders in r²SCAN+U, polymorph S7: the lowest 7 of 7, each against parallel spins in its own supercell (rows of the matrix on the primitive cell)
supercell    spins  above parallel (meV a primitive cell)  gap (eV)
100/020/001  ud     2.398                                  0.10
101/011/002  ud     3.124                                  0.09
200/010/001  ud     3.146                                  0.10
110/020/001  ud     3.325                                  0.08
101/010/002  ud     3.352                                  0.09
100/011/002  ud     3.476                                  0.07
100/010/002  ud     3.541                                  0.09

The order that is called the lowest from here on, polymorph S7
uu in 100/010/002

Heisenberg fit, E = −Σ J s·s′ over pairs of unit spins within 10.07 Å, polymorph S7: 7 orders, rms energy 3.214 meV, rms miss of an order that is left out 2.121 meV
pair   distance (Å)  pairs a cell  J (meV)         error (meV)
Mn–Mn  4.73–4.73     1             1.411           0.474
Mn–Mn  9.40–9.40     1             not determined
Mn–Mn  9.45–9.46     2             not determined
Mn–Mn  9.57–9.57     1             not determined

Our DFT code, HSE06, polymorph S7, the lowest order, run in supercell 100/010/002
Crystal: 72 atoms, lattice volume = 735.101 Å³
Magnetization: 6.0000 μB (218.0000 up, 212.0000 down)
Absolute magnetization: 9.7703 μB (∫|ρ↑−ρ↓|, with the PAW one-centre terms)
E sigma→0 (E₀):  -65788.311662 eV

Our DFT code, HSE06, polymorph S7, a rival (ud in 100/010/002), run in supercell 100/010/002
Crystal: 72 atoms, lattice volume = 735.101 Å³
Magnetization: 0.0000 μB (215.0000 up, 215.0000 down)
Absolute magnetization: 9.7581 μB (∫|ρ↑−ρ↓|, with the PAW one-centre terms)
E sigma→0 (E₀):  -65788.311512 eV

That rival above the lowest order, polymorph S7. It is the closest among the orders that fit one supercell with the lowest, kept their moments before the hybrid and differ from it in the fitted pairs' alignments. The hybrid's difference is rounded to a hundredth of a meV
functional  meV a primitive cell
r²SCAN+U    3.541
HSE06       0.070
other orders that lie below that rival in r²SCAN+U and weren't run in HSE06: 6, the nearest within 2.398 meV of the lowest

No Monte Carlo for polymorph S7, as the fit doesn't determine the couplings: it misses an order that is left out by over two fifths of the rms energy
range of the orders' energies, a spin, over k_B (K): 41.1

The lowest order after its own relaxation in r²SCAN+U+D4, polymorph S7. A supercell has its own k-mesh, so this energy doesn't compare with the primitive cell's
state         atoms  volume (Å³ an atom)  space group  E (eV)       gap (eV)  moments (μB)
lowest order  72     10.21                P1           -65913.2419  0.054     O |m| 0.00 to 0.29 Mn +3.66,+3.66 Ag -0.08,-0.06,-0.08,-0.06



Our DFT code, the lowest of the runs with spin–orbit coupling, polymorph S7. Fully relativistic potentials give this energy a zero of its own.
  R²SCAN+U gives a shell that isn't half full too little orbital moment, in an f shell by several times, so its orbital and total
  moments here are unreliable
Magnetization: |M| = 6.0147 μB,  M = (+5.6266, -1.5108, -1.4954) μB
E sigma→0 (E₀):  -65874.055453 eV
--- Hubbard shell moments (per corrected site; Tr N in electrons; μ in μ_B) ---
  shell 0 (Mn): Tr N=4.9670  μ_S=(+3.9810, -1.0701, -1.0483)  μ_L=(-0.0101, -0.0001, +0.0040)  μ=(+3.9710, -1.0703, -1.0443)
  shell 1 (Ag): Tr N=9.8874  μ_S=(-0.0803, +0.0225, +0.0162)  μ_L=(-0.0475, +0.0267, +0.0109)  μ=(-0.1278, +0.0492, +0.0271)
  shell 2 (Ag): Tr N=9.9112  μ_S=(-0.0585, +0.0145, +0.0154)  μ_L=(-0.0290, -0.0020, +0.0053)  μ=(-0.0875, +0.0126, +0.0207)
  shell 3 (Mn): Tr N=4.9670  μ_S=(+3.9810, -1.0701, -1.0483)  μ_L=(-0.0101, -0.0001, +0.0040)  μ=(+3.9710, -1.0703, -1.0443)
  shell 4 (Ag): Tr N=9.8874  μ_S=(-0.0803, +0.0225, +0.0162)  μ_L=(-0.0475, +0.0267, +0.0109)  μ=(-0.1278, +0.0492, +0.0271)
  (the other shells' lines are left out)

On the structure relaxed in HSE06+D4, polymorph S7 (72 atoms, P1, 9.955 Å³ an atom). The gaps are between the points of a coarse k-mesh, and so are upper limits
method and order        E (eV)        gap (eV)  net moment (μB)  moments (μB)
HSE06+D4, lowest order  -65799.31208  2.5       6.0              Mn +2.67,+2.67 Ag -0.00,-0.00,-0.00,-0.00
before its relaxations r²SCAN+U gave this order next to no gap, so these gaps come from the relaxations, from the exact exchange or from the coarse mesh

The lowest order's own cell after that relaxation, and its moments over 0.3 μB, polymorph S7
a =   4.6444  -0.0055  -0.0086  (Å; length 4.644)
b =   0.0684   9.3938  -0.0100  (Å; length 9.394)
c =   0.3238  -0.1584  16.4289  (Å; length 16.433)
element  fractional position   moment (μB)
Mn       0.0031 0.5160 0.4964  +2.67
Mn       0.0031 0.0160 0.9964  +2.67

Starting structure, polymorph S86, as r²SCAN+rVV10 relaxed it
atoms  volume (Å³ an atom)
36     13.020

Our DFT code, linear response in r²SCAN+U, polymorph S86, in a first state, with U in = Ag 4.0 eV, Mn 4.0 eV, cell repeated 1×1×1
Crystal: 36 atoms, lattice volume = 468.734 Å³
Mn (atom 33 and its equivalents): n₀ = 5.0212, χ₀ = -0.3056 eV⁻¹, χ = -0.1063 eV⁻¹, U = 6.131 eV
Ag (atom 34 and its equivalents): n₀ = 9.9729, χ₀ = -0.0048 eV⁻¹, χ = -0.0045 eV⁻¹, U = 10.964 eV
Ag (atom 35 and its equivalents): n₀ = 9.9696, χ₀ = -0.0059 eV⁻¹, χ = -0.0056 eV⁻¹, U = 7.651 eV

Our DFT code, linear response in r²SCAN+U, polymorph S86, in the lowest state of the search below, with U in = Ag 4.0 eV, Mn 6.13 eV, cell repeated 1×1×1
Crystal: 36 atoms, lattice volume = 468.734 Å³
Mn (atom 33 and its equivalents): n₀ = 4.9897, χ₀ = -0.2399 eV⁻¹, χ = -0.0956 eV⁻¹, U = 6.288 eV
Ag (atom 34 and its equivalents): n₀ = 9.9730, χ₀ = -0.0048 eV⁻¹, χ = -0.0045 eV⁻¹, U = 10.960 eV
Ag (atom 35 and its equivalents): n₀ = 9.9694, χ₀ = -0.0060 eV⁻¹, χ = -0.0057 eV⁻¹, U = 7.590 eV

U by element, polymorph S86. The U used comes from the state before the last search, as the mean over that element's sites, and the last column is how far it moves when recalculated in that search's lowest state
element  U used (eV)  from                           change (eV)
Ag       4.0          not calculated: a trial value  no usable value
Mn       6.13         linear response                0.16

Occupation-matrix control in r²SCAN+U, polymorph S86, Mn with 5 electrons: 5 of 5 starts converged (the shell has 1 high-spin filling), and the lowest 5 are listed
start                        above lowest (eV an ion)  gap (eV)  moments (μB)
↑ z2 xz yz x2-y2 xy, ↓ none  0.0000                    1.47      O |m| 0.00 to 0.49 Mn +2.81 Ag -0.00,-0.00
↑ xz yz x2-y2 xy, ↓ xy       0.0000                    1.47      O |m| 0.00 to 0.49 Mn +2.81 Ag -0.00,-0.00
↑ xz yz x2-y2 xy, ↓ yz       0.0000                    1.47      O |m| 0.00 to 0.49 Mn +2.81 Ag -0.00,-0.00
↑ xz yz xy, ↓ xz xy          1.2388                    2.51      Mn +0.87 Ag -0.00,-0.00
↑ xz yz xy, ↓ yz xy          2.3211                    1.06      O |m| 0.00 to 0.42 Mn +1.25 Ag -0.00,-0.00

Occupation-matrix control in r²SCAN+U, polymorph S86, Ag with 10 electrons: 1 of 1 starts converged (the shell has 1 high-spin filling), and the lowest 1 are listed
start                                     above lowest (eV an ion)  gap (eV)  moments (μB)
↑ z2 xz yz x2-y2 xy, ↓ z2 xz yz x2-y2 xy  0.0000                    1.47      O |m| 0.00 to 0.49 Mn +2.81 Ag -0.00,-0.00

U-ramping in r²SCAN+U, polymorph S86
share of U  E (eV)        gap (eV)
0           -32956.63352  1.425
0.1         -32956.19492  1.507
0.2         -32955.76441  1.563
0.4         -32954.93169  1.598
0.6         -32954.14555  1.562
0.8         -32953.41622  1.505
1           -32952.74815  1.467

The routes to the ground state at that U, polymorph S86. Each is named for its start, which the run is free to leave. The fillings tried have the nominal charge's count of electrons, or one within an electron of it. Where none of them beat the state that the search began with, an element's lowest filling is that state's
route                          E (eV)        gap (eV)  moments (μB)
lowest of all                  -32952.74815  1.467     O |m| 0.00 to 0.49 Mn +2.81 Ag -0.00,-0.00
each element's lowest filling  -32952.74815  1.467     O |m| 0.00 to 0.49 Mn +2.81 Ag -0.00,-0.00
Our code's search              -32952.74815  1.467     O |m| 0.00 to 0.49 Mn +2.81 Ag -0.00,-0.00
U-ramping                      -32952.74815  1.467     O |m| 0.00 to 0.49 Mn +2.81 Ag -0.00,-0.00

Unlike fillings after relaxation of the cell and atoms in r²SCAN+U+D4, polymorph S86. The spin orders are calculated on filling 1
state      atoms  volume (Å³ an atom)  space group  E (eV)        gap (eV)  moments (μB)
filling 1  36     13.855               P1           -32955.29604  1.964     O |m| 0.00 to 0.96 Mn +3.51 Ag -0.00,+0.00
filling 2  36     13.223               P1           -32953.48797  2.5       Mn +0.87 Ag -0.00,-0.00

The same in HSE06+D4, polymorph S86
state      E (eV)        gap (eV)  moments (μB)
filling 1  -32898.27038  3.111     O |m| 0.00 to 0.82 Mn +3.26 Ag -0.00,+0.00
filling 2  -32897.76448  3.917     O |m| 0.00 to 0.16 Mn +0.64 Ag -0.00,-0.00

The primitive cell to which the supercells and wavevectors below refer, and its spins, polymorph S86
a =  -1.2314  -4.6827   7.6018  (Å; length 9.013)
b =  -8.2773  -0.0260  -0.1082  (Å; length 8.278)
c =  -2.6457  -3.2689  -7.6047  (Å; length 8.690)
element  fractional position   moment (μB)
Mn       0.0224 0.4314 0.6595  +3.51

Collinear spin orders in r²SCAN+U, polymorph S86: the lowest 7 of 7, each against parallel spins in its own supercell (rows of the matrix on the primitive cell)
supercell    spins  above parallel (meV a primitive cell)  gap (eV)
200/010/001  ud     -0.003                                 1.98
101/010/002  ud     -0.001                                 1.98
110/020/001  ud     -0.000                                 1.98
101/011/002  ud     0.001                                  1.98
100/010/002  ud     0.002                                  1.97
100/020/001  ud     0.003                                  1.97
100/011/002  ud     0.005                                  1.97

The order that is called the lowest from here on, polymorph S86
uu in 100/010/002
It lies 0.003 meV a primitive cell above ud in 200/010/001, and is taken because a near-tie goes to the earlier supercell in a fixed list, and to parallel spins.

Heisenberg fit, E = −Σ J s·s′ over pairs of unit spins within 13.24 Å, polymorph S86: 7 orders, rms energy 0.003 meV, rms miss of an order that is left out 0.003 meV
pair   distance (Å)  pairs a cell  J (meV)         error (meV)
Mn–Mn  8.28–8.28     1             not determined
Mn–Mn  8.69–8.69     1             not determined
Mn–Mn  8.85–8.85     1             not determined
Mn–Mn  9.01–9.01     1             not determined
Mn–Mn  9.07–9.07     1             not determined
Mn–Mn  9.92–9.92     1             not determined
Mn–Mn  11.44–11.44   1             not determined
Mn–Mn  12.99–12.99   1             not determined

Our DFT code, HSE06, polymorph S86, the lowest order, run in supercell 100/010/002
Crystal: 72 atoms, lattice volume = 997.558 Å³
Magnetization: 6.0000 μB (218.0000 up, 212.0000 down)
Absolute magnetization: 10.4917 μB (∫|ρ↑−ρ↓|, with the PAW one-centre terms)
E sigma→0 (E₀):  -65789.076758 eV

Our DFT code, HSE06, polymorph S86, a rival (ud in 100/010/002), run in supercell 100/010/002
Crystal: 72 atoms, lattice volume = 997.558 Å³
Magnetization: 0.0000 μB (215.0000 up, 215.0000 down)
Absolute magnetization: 10.4915 μB (∫|ρ↑−ρ↓|, with the PAW one-centre terms)
E sigma→0 (E₀):  -65789.076760 eV

That rival above the lowest order, polymorph S86. It is the closest among the orders that fit one supercell with the lowest, kept their moments before the hybrid and differ from it in the fitted pairs' alignments. The hybrid's difference is rounded to a hundredth of a meV
functional  meV a primitive cell
r²SCAN+U    0.002
HSE06       -0.000
other orders that lie below that rival in r²SCAN+U and weren't run in HSE06: 4, the nearest within 0.000 meV of the lowest

No Monte Carlo for polymorph S86, as the fit doesn't determine the couplings: the orders' rms energy is under a tenth of a meV
range of the orders' energies, a spin, over k_B (K): 0.0912

The lowest order after its own relaxation in r²SCAN+U+D4, polymorph S86. A supercell has its own k-mesh, so this energy doesn't compare with the primitive cell's
state         atoms  volume (Å³ an atom)  space group  E (eV)        gap (eV)  moments (μB)
lowest order  72     13.855               P1           -65910.59081  1.965     O |m| 0.00 to 0.96 Mn +3.51,+3.51 Ag -0.00,+0.00,-0.00,+0.00


Our DFT code, the lowest of the runs with spin–orbit coupling, polymorph S86. Fully relativistic potentials give this energy a zero of its own.
  R²SCAN+U gives a shell that isn't half full too little orbital moment, in an f shell by several times, so its orbital and total
  moments here are unreliable
Magnetization: |M| = 5.9971 μB,  M = (+2.1454, +2.6083, +4.9557) μB
E sigma→0 (E₀):  -65872.519103 eV
--- Hubbard shell moments (per corrected site; Tr N in electrons; μ in μ_B) ---
  shell 0 (Mn): Tr N=4.9646  μ_S=(+1.5130, +1.8387, +3.4935)  μ_L=(-0.0048, -0.0065, -0.0123)  μ=(+1.5082, +1.8322, +3.4812)
  shell 1 (Ag): Tr N=9.9754  μ_S=(-0.0001, -0.0002, -0.0003)  μ_L=(-0.0000, -0.0000, -0.0001)  μ=(-0.0001, -0.0002, -0.0004)
  shell 2 (Ag): Tr N=9.9617  μ_S=(+0.0001, +0.0001, +0.0002)  μ_L=(+0.0000, +0.0000, +0.0000)  μ=(+0.0001, +0.0001, +0.0002)
  shell 3 (Mn): Tr N=4.9646  μ_S=(+1.5130, +1.8387, +3.4935)  μ_L=(-0.0048, -0.0065, -0.0123)  μ=(+1.5082, +1.8322, +3.4812)
  shell 4 (Ag): Tr N=9.9754  μ_S=(-0.0001, -0.0002, -0.0003)  μ_L=(-0.0000, -0.0000, -0.0001)  μ=(-0.0001, -0.0002, -0.0004)
  (the other shells' lines are left out)

Our DFT code, high-frequency dielectric tensor by linear response in HSE06, polymorph S86, and the hybrid's share of exact exchange
  2.260   -0.097    0.069
 -0.097    2.297   -0.115
  0.069   -0.115    2.247
3 / trace = 3 / 6.804 = 0.441

On the structure relaxed in r2SCAN+EpsX+D4, polymorph S86 (72 atoms, P1, 13.542 Å³ an atom). The gaps are between the points of a coarse k-mesh, and so are upper limits
method and order                E (eV)        gap (eV)  net moment (μB)  moments (μB)
r2SCAN+EpsX+D4, lowest order    -65884.7796   7.048     6.0              O |m| 0.00 to 0.82 Mn +3.24,+3.24 Ag -0.00,+0.00,-0.00,+0.00
r2SCAN+EpsX+D4, parallel spins  -65883.97763  6.412     10.0             O |m| 0.00 to 0.76 Mn +3.19,+3.19 Ag +0.00,+0.00,+0.00,+0.00
HSE06+D4, lowest order          -65796.65001  3.045     6.0              O |m| 0.00 to 0.73 Mn +3.08,+3.08 Ag +0.00,+0.00,+0.00,+0.00

The lowest order's own cell after that relaxation, and its moments over 0.3 μB, polymorph S86
a =   8.1524   0.0019   0.0413  (Å; length 8.152)
b =   1.2613   4.6565  -7.6527  (Å; length 9.046)
c =  -1.8208  11.0521   7.4966  (Å; length 13.478)
element  fractional position   moment (μB)
O        0.9235 0.8032 0.1135  -0.82
Mn       0.7415 0.8055 0.1707  +3.24
O        0.4235 0.3032 0.6135  -0.82
Mn       0.2415 0.3055 0.6707  +3.24
